# Optical properties: Ho2Re3H18, polymorph S10

The nominal charges in Ho2Re3H18 are Ho +3, Re +4 and H -1.

Optical properties of Ho2Re3H18 in polymorph S10
Structure: S10 (P1), 46 atoms
4f electrons kept in the core: Ho
Method: independent electrons in r²SCAN+rVV10, shifted by 0.73 eV to HSE06's gap
Left out: excitons, local fields (not in the ±; a field response has them), transitions that need a phonon, spin–orbit coupling in the spectrum, bands over 23 eV up
Not in the ±: the shift gives a least direct gap of 2.33 eV, above HSE06's own 2.29 at its few points (S10 (P1))

VASP, static dielectric tensor before the shift
     E(ev)        X           Y           Z          XY          YZ          ZX
    0.000000    8.301208    8.449843    8.049328   -0.230561    0.157302    0.314713

VASP, HSE06's levels at the band edges (eV)
 k-point     4 :       0.0000    0.5000    0.0000
  band No.  band energies     occupation
     74       2.0123      2.00000
     75       2.2158      2.00000
     76       4.5470      0.00000
     77       4.6498      0.00000
 k-point    14 :      -0.2000    0.3333    0.3333
  band No.  band energies     occupation
     74       1.8862      2.00000
     75       2.1225      2.00000
     76       4.4087      0.00000
     77       4.7955      0.00000

Direct transitions in r²SCAN+rVV10, with oscillator strengths f along x, y, z
lowest: 1.595 eV at (-0.167, 0.25, 0.333), (Re d 82%) → (Re d 63% and Ho d 22%), f = 0.0683, 0.2349, 0.0355

First and highest prominent peaks of the mean ε₂ below 12 eV
4.18 eV: 5.45, Re d → Re d 34% and Re d → Ho d 33%
7.48 eV: 8.69, Re d → Ho d 23% and Re d → Re d 17%

Colour of daylight after 10 µm (CIELAB)
after the shift: L* 88, a* 14, b* 145
with no shift: L* 0, a* 0, b* 0

Values (± is the change between k-meshes, and at least the last digit)
Gap in r²SCAN+rVV10 (eV): 1.46
Gap in HSE06 (eV): 2.19 ± 0.01
Least direct gap after the shift (eV): 2.33 ± 0.01
Gap in HSE06 with r²SCAN's spin–orbit change (eV): 2.13 ± 0.01
Mean electronic permittivity after the shift: 7.33 ± 0.01
Most that the missing bands could add to it, by the sum rule: 0.11
Mean permittivity with no shift: 8.27
Mean index at 589 nm: 3.003 ± 0.006
Birefringence at 589 nm without local fields: 0.255 ± 0.003
Energy at which absorption first reaches 1 per µm (eV): 2.35 ± 0.03
Absorption 0.5 eV above the least direct gap (1/µm): 14.5 ± 0.6
Exciton's radius in the hydrogen model (Å): 3.9 (under the model's least radius, 8; binding: no value)
Ideal solar efficiency of a 500 nm film (%): 14.4 ± 0.7
Solar limit of a perfect absorber with the same gap (%): 18.7 ± 0.1

Wall time and hardware
Rough PBE steps, only to start the orbitals (for the spectrum), in VASP at 600 eV, 46 atoms of S10 (P1), 23 k-points, 125 bands: 31 s on 60 CPU cores (AMD EPYC)
r²SCAN+rVV10, self-consistent (for the spectrum), in VASP at 600 eV, 46 atoms of S10 (P1), 23 k-points, 125 bands: 61 s on 60 CPU cores (AMD EPYC)
r²SCAN+rVV10, dielectric function at the held density (for the spectrum), in VASP at 600 eV, 46 atoms of S10 (P1), 14 k-points, 200 bands: 35 s on 60 CPU cores (AMD EPYC)
r²SCAN+rVV10, dielectric function at the held density (for the spectrum), in VASP at 600 eV, 46 atoms of S10 (P1), 38 k-points, 200 bands: 73 s on 60 CPU cores (AMD EPYC)
r²SCAN+rVV10, dipoles at single k-points at the held density (for the spectrum), in VASP at 600 eV, 46 atoms of S10 (P1), 4 k-points, 180 bands: 27 s on 60 CPU cores (AMD EPYC)
Rough PBE steps, only to start the orbitals (for HSE06's gap), in VASP at 500 eV, 46 atoms of S10 (P1), 12 k-points, 120 bands: 12 s on 60 CPU cores (Intel(R) Xeon(R) Processor)
r²SCAN, self-consistent (for HSE06's gap), in VASP at 500 eV, 46 atoms of S10 (P1), 12 k-points, 120 bands: 19 s on 60 CPU cores (Intel(R) Xeon(R) Processor)
r²SCAN, continued with the band edges' points (for HSE06's gap), in VASP at 500 eV, 46 atoms of S10 (P1), 14 k-points, 117 bands: 30 s on 60 CPU cores (Intel(R) Xeon(R) Processor)
HSE06, self-consistent from converged r²SCAN orbitals (for HSE06's gap), in VASP at 500 eV, 46 atoms of S10 (P1), 14 k-points, 96 bands: 435 s on 60 CPU cores (Intel(R) Xeon(R) Processor)
Rough PBE steps, only to start the orbitals (for the error bar of HSE06's gap), in VASP at 500 eV, 46 atoms of S10 (P1), 8 k-points, 117 bands: 18 s on 60 CPU cores (AMD EPYC)
r²SCAN, self-consistent (for the error bar of HSE06's gap), in VASP at 500 eV, 46 atoms of S10 (P1), 8 k-points, 117 bands: 28 s on 60 CPU cores (AMD EPYC)
r²SCAN, continued with the band edges' points (for the error bar of HSE06's gap), in VASP at 500 eV, 46 atoms of S10 (P1), 10 k-points, 117 bands: 39 s on 60 CPU cores (AMD EPYC)
HSE06, self-consistent from converged r²SCAN orbitals (for the error bar of HSE06's gap), in VASP at 500 eV, 46 atoms of S10 (P1), 10 k-points, 96 bands: 399 s on 60 CPU cores (AMD EPYC)
Rough PBE steps, only to start the orbitals (for the spin–orbit change), in VASP at 500 eV, 46 atoms of S10 (P1), 8 k-points, 117 bands: 20 s on 60 CPU cores (Intel(R) Xeon(R) Processor)
r²SCAN, self-consistent (for the spin–orbit change), in VASP at 500 eV, 46 atoms of S10 (P1), 8 k-points, 117 bands: 32 s on 60 CPU cores (Intel(R) Xeon(R) Processor)
r²SCAN, continued with the band edges' points (for the spin–orbit change), in VASP at 500 eV, 46 atoms of S10 (P1), 10 k-points, 117 bands: 45 s on 60 CPU cores (Intel(R) Xeon(R) Processor)
Rough PBE steps, only to start the orbitals of spinors (for the spin–orbit change), in VASP at 500 eV, 46 atoms of S10 (P1), 12 k-points, 234 bands: 122 s on 60 CPU cores (Intel(R) Xeon(R) Processor)
r²SCAN with spin–orbit coupling, self-consistent (for the spin–orbit change), in VASP at 500 eV, 46 atoms of S10 (P1), 12 k-points, 234 bands: 322 s on 60 CPU cores (Intel(R) Xeon(R) Processor)
r²SCAN with spin–orbit coupling, continued with the band edges' points (for the spin–orbit change), in VASP at 500 eV, 46 atoms of S10 (P1), 14 k-points, 234 bands: 246 s on 60 CPU cores (Intel(R) Xeon(R) Processor)

Further known sources of error: the limited number of empty bands.
